# A search for the whole electrode reaction for S1: Zr2Si3Se9O

Its self-consistent runs, the preliminary ones and those for corrections included. Energies and band edges depend on the cutoff and k-points, and different programs and functionals share no zero
| Program | Functional | Cutoff (eV) | Cell | Å³/atom | k-points | Energy (eV) | Pressure (GPa) | Largest force (eV/Å) |
| --- | --- | --- | --- | --- | --- | --- | --- | --- |
| VASP | r2scan+rvv10 (spin) | 500 | Si3O6 | 12.652 | 13 | −88.07432 |  | 0.0494 |
| VASP | r2scan+rvv10 | 600 | Si3O6 | 12.206 | 7 | −88.09408 | −0.076 | 0.0245 |
| VASP | r2scan+rvv10 | 600 | Si3O6 | 12.206 | 27 | −88.09413 | −0.070 | 0.0245 |
| VASP | r2scan+rvv10 (spin) | 500 | Si4Se8 | 28.550 | 8 | −154.07810 |  | 0.0555 |
| VASP | r2scan+rvv10 | 600 | Si4Se8 | 26.765 | 6 | −154.13678 | 0.025 | 0.0063 |
| VASP | r2scan+rvv10 | 600 | Si4Se8 | 26.777 | 6 | −154.13683 | −0.001 | 0.0020 |
| VASP | r2scan+rvv10 | 600 | Si4Se8 | 26.777 | 24 | −154.15526 | 0.006 | 0.0141 |
| VASP | r2scan+rvv10 (spin) | 500 | Zr1Se2 | 26.836 | 12 | −57.31565 |  | 0.0464 |
| VASP | r2scan+rvv10 | 600 | Zr1Se2 | 25.829 | 12 | −57.34751 | −0.023 | 0.0011 |
| VASP | r2scan+rvv10 | 600 | Zr1Se2 | 25.829 | 38 | −57.38262 | −0.198 | 0.0181 |
| VASP | r2scan+rvv10 (spin) | 500 | Si2Se4 | 31.674 | 8 | −76.92326 |  | 0.0597 |
| VASP | r2scan+rvv10 | 600 | Si2Se4 | 28.003 | 8 | −76.99636 | 0.027 | 0.0018 |
| VASP | r2scan+rvv10 | 600 | Si2Se4 | 28.027 | 8 | −76.99661 | 0.007 | 0.0023 |
| VASP | r2scan+rvv10 | 600 | Si2Se4 | 28.027 | 27 | −76.99295 | 0.039 | 0.0080 |
| VASP | r2scan+rvv10 (spin) | 500 | Li2O1 | 7.961 | 16 | −19.90133 |  | 0.0000 |
| VASP | r2scan+rvv10 | 600 | Li2O1 | 7.968 | 10 | −19.90801 | 0.002 | 0.0000 |
| VASP | r2scan+rvv10 | 600 | Li2O1 | 7.968 | 35 | −19.90823 | 0.003 | 0.0000 |
| VASP | r2scan+rvv10 (spin) | 500 | Li2Se1 | 17.959 | 10 | −26.54861 |  | 0.0000 |
| VASP | r2scan+rvv10 | 600 | Li2Se1 | 17.710 | 8 | −26.54874 | −0.004 | 0.0000 |
| VASP | r2scan+rvv10 | 600 | Li2Se1 | 17.710 | 20 | −26.55889 | −0.231 | 0.0000 |
| VASP | r2scan+rvv10 (spin) | 500 | Li30Si8 | 15.609 | 3 | −200.65384 |  | 0.0386 |
| VASP | r2scan+rvv10 | 600 | Li30Si8 | 15.679 | 4 | −200.87439 | 0.052 | 0.0097 |
| VASP | r2scan+rvv10 | 600 | Li30Si8 | 15.679 | 10 | −200.82317 | −0.058 | 0.0156 |
| VASP | r2scan+rvv10 (spin) | 500 | Zr2Si2 | 17.760 | 18 | −70.05115 |  | 0.0567 |
| VASP | r2scan+rvv10 | 600 | Zr2Si2 | 17.522 | 27 | −70.11293 | −0.018 | 0.0034 |
| VASP | r2scan+rvv10 (spin) | 500 | Zr2Si2 | 17.522 | 80 | −70.05679 |  | 0.0455 |
| VASP | r2scan+rvv10 | 500 | Zr2Si2 | 17.522 | 80 | −70.05678 |  | 0.0452 |
| VASP | r2scan+rvv10 | 600 | Zr2Si2 | 17.522 | 268 | −70.10125 | 0.021 | 0.0454 |
